# A search for spin spirals for S2: NiH2BrN

Its self-consistent runs, the preliminary ones and those for corrections included. Energies and band edges depend on the cutoff and k-points, and different programs and functionals share no zero. A gap that is reported also takes in k-points off these meshes
| Program | Functional | Cutoff (eV) | Cell | Å³/atom | k-points | Energy (eV) | Band edges on its mesh (eV) | Pressure (GPa) | Largest force (eV/Å) |
| --- | --- | --- | --- | --- | --- | --- | --- | --- | --- |
| Our DFT code | r2scan+rvv10 (spin) | 500 | Ni8N8H16Br8 | 12.470 | 27 | −72432.13222 | 5.4443 6.4766 | −0.246 | 0.0494 |
| Our DFT code | r2scan+rvv10 (spin) | 500 | Ni4N4H8Br4 | 12.470 | 76 | −36216.04834 | 5.4465 6.4859 | −0.206 | 0.0490 |
| Our DFT code | r2scan+rvv10 (spin) | 500 | Ni8N8H16Br8 | 12.470 | 27 | −72432.10290 | 5.4432 6.4666 | −0.217 | 0.0497 |
| Our DFT code | r2scan+rvv10 (spin) | 500 | Ni8N8H16Br8 | 12.470 | 46 | −72432.07797 | 5.4393 6.4475 | −0.199 | 0.0494 |
| Our DFT code | r2scan+rvv10 (spin) | 500 | Ni8N8H16Br8 | 12.470 | 38 | −72432.07003 | 5.4363 6.4731 | −0.186 | 0.0490 |
| Our DFT code | r2scan+rvv10 (spin) | 500 | Ni8N8H16Br8 | 12.470 | 28 | −72432.10301 | 5.4402 6.4849 | −0.218 | 0.0497 |
| Our DFT code | r2scan+rvv10 (spin) | 500 | Ni8N8H16Br8 | 12.470 | 28 | −72432.13228 | 5.4445 6.4694 | −0.246 | 0.0494 |
| Our DFT code | r2scan+rvv10 (spin) | 500 | Ni8N8H16Br8 | 12.470 | 27 | −72432.09677 | 5.4445 6.4691 | −0.206 | 0.0491 |
| Our DFT code | r2scan+rvv10 (spin) | 500 | Ni8N8H16Br8 | 12.470 | 27 | −72432.12399 | 5.4489 6.4756 | −0.232 | 0.0499 |
| Our DFT code | r2scan+rvv10 (spin) | 500 | Ni8N8H16Br8 | 12.470 | 27 | −72432.12395 | 5.4479 6.4478 | −0.232 | 0.0499 |
| Our DFT code | r2scan+rvv10 (spin) | 500 | Ni4N4H8Br4 | 12.470 | 48 | −36216.06198 | 5.4467 6.4532 | −0.232 | 0.0499 |
| Our DFT code | r2scan+rvv10 (spin) | 500 | Ni8N8H16Br8 | 12.470 | 32 | −72432.12400 | 5.4479 6.4494 | −0.232 | 0.0499 |
| Our DFT code | r2scan+rvv10 (spin) | 500 | Ni8N8H16Br8 | 12.470 | 24 | −72432.12395 | 5.4465 6.4532 | −0.232 | 0.0499 |
| Our DFT code | r2scan+rvv10 (spin) | 500 | Ni8N8H16Br8 | 12.470 | 28 | −72432.12398 | 5.4460 6.4426 | −0.232 | 0.0499 |
| Our DFT code | r2scan+rvv10 (spin) | 500 | Ni8N8H16Br8 | 12.470 | 27 | −72432.12397 | 5.4479 6.4474 | −0.232 | 0.0499 |

Further known sources of error: the form of the fit or interpolation.
